# A search for the voltage window for S1: CaNi5Sn3

Its self-consistent runs, the preliminary ones and those for corrections included. Energies and band edges depend on the cutoff and k-points, and different programs and functionals share no zero
| Program | Functional | Cutoff (eV) | Cell | Å³/atom | k-points | Energy (eV) | Pressure (GPa) | Largest force (eV/Å) |
| --- | --- | --- | --- | --- | --- | --- | --- | --- |
| VASP | r2scan+rvv10 (spin) | 500 | Ca2Sn2 | 30.425 | 16 | −75.04416 |  | 0.0323 |
| VASP | r2scan+rvv10 | 600 | Ca2Sn2 | 29.888 | 18 | −75.06948 | −0.022 | 0.0124 |
| VASP | r2scan+rvv10 | 600 | Ca2Sn2 | 29.888 | 161 | −75.07661 | 0.008 | 0.0119 |
| VASP | r2scan+rvv10 (spin) | 500 | Ni12Sn8 | 14.870 | 10 | −347.39675 |  | 0.0632 |
| VASP | r2scan+rvv10 (spin) | 600 | Ni12Sn8 | 14.697 | 10 | −347.74503 | −0.058 | 0.0074 |
| VASP | r2scan+rvv10 | 500 | Ni12Sn8 | 14.697 | 24 | −347.37203 |  | 0.0500 |
| VASP | r2scan+rvv10 (spin) | 500 | Ni12Sn8 | 14.697 | 24 | −347.37202 |  | 0.0490 |
| VASP | r2scan+rvv10 (spin) | 500 | Ni12Sn8 | 14.697 | 24 | −347.37202 |  | 0.0489 |
| VASP | r2scan+rvv10 (spin) | 600 | Ni12Sn8 | 14.697 | 40 | −347.75356 | −0.021 | 0.0400 |
| VASP | r2scan+rvv10 (spin) | 600 | Ni12Sn8 | 14.697 | 40 | −347.75356 | −0.040 | 0.0398 |
| VASP | r2scan+rvv10 (spin) | 500 | Ca2Ni8Sn4 | 16.272 | 6 | −223.82450 |  | 0.0944 |
| VASP | r2scan+rvv10 | 600 | Ca2Ni8Sn4 | 16.051 | 9 | −224.19470 | 0.091 | 0.0124 |
| VASP | r2scan+rvv10 (spin) | 500 | Ca2Ni8Sn4 | 16.051 | 18 | −223.87950 |  | 0.0560 |
| VASP | r2scan+rvv10 | 500 | Ca2Ni8Sn4 | 16.051 | 18 | −223.87949 |  | 0.0526 |
| VASP | r2scan+rvv10 | 600 | Ca2Ni8Sn4 | 16.051 | 30 | −224.16965 | 0.117 | 0.0433 |
| VASP | r2scan+rvv10 (spin) | 500 | Li2Ca6Sn6 | 28.341 | 6 | −234.09344 |  | 0.0904 |
| VASP | r2scan+rvv10 | 600 | Li2Ca6Sn6 | 27.818 | 9 | −234.16454 | 0.039 | 0.0258 |
| VASP | r2scan+rvv10 | 600 | Li2Ca6Sn6 | 27.818 | 43 | −234.18687 | 0.009 | 0.0541 |
| VASP | r2scan+rvv10 (spin) | 500 | Li3Ni2Sn2 | 14.833 | 8 | −87.87985 |  | 0.0776 |
| VASP | r2scan+rvv10 | 600 | Li3Ni2Sn2 | 14.850 | 16 | −87.91053 | −0.049 | 0.0073 |
| VASP | r2scan+rvv10 (spin) | 500 | Li3Ni2Sn2 | 14.850 | 35 | −87.84570 |  | 0.0120 |
| VASP | r2scan+rvv10 | 500 | Li3Ni2Sn2 | 14.850 | 35 | −87.84570 |  | 0.0136 |
| VASP | r2scan+rvv10 | 600 | Li3Ni2Sn2 | 14.850 | 58 | −87.93004 | −0.139 | 0.0522 |
| VASP | r2scan+rvv10 (spin) | 500 | Li8Sn3 | 17.959 | 8 | −110.23632 |  | 0.0423 |
| VASP | r2scan+rvv10 | 600 | Li8Sn3 | 17.900 | 8 | −110.25943 | 0.019 | 0.0165 |
| VASP | r2scan+rvv10 | 600 | Li8Sn3 | 17.900 | 42 | −110.30376 | −0.190 | 0.0892 |
| VASP | r2scan+rvv10 (spin) | 500 | Ca4Ni2Sn4 | 24.892 | 9 | −174.71655 |  | 0.0745 |
| VASP | r2scan+rvv10 | 600 | Ca4Ni2Sn4 | 24.296 | 17 | −174.91834 | 0.048 | 0.0172 |
| VASP | r2scan+rvv10 (spin) | 500 | Ca4Ni2Sn4 | 24.296 | 36 | −174.83518 |  | 0.0990 |
| VASP | r2scan+rvv10 | 500 | Ca4Ni2Sn4 | 24.296 | 36 | −174.83519 |  | 0.0991 |
| VASP | r2scan+rvv10 | 600 | Ca4Ni2Sn4 | 24.296 | 69 | −174.91656 | −0.017 | 0.0884 |
